# Searches of neighbouring compositions: EuAs3W3O18

DFT here is VASP in r²SCAN+rVV10. “The potential” is a learned interatomic potential.

As2W4O17, as DFT relaxed it:
P-1; a 5.206, b 7.877, c 15.372, α 77.7, β 89.3, γ 80.1
As 2i 0.169 0.841 0.665
As 2i 0.333 0.166 0.836
W 2i 0.363 0.224 0.610
W 2i 0.751 0.441 0.870
W 2i 0.138 0.784 0.897
W 2i 0.746 0.562 0.628
O 2i 0.614 0.695 0.511
O 2i 0.707 0.330 0.993
O 2i 0.850 0.495 0.750
O 2i 0.394 0.942 0.873
O 2i 0.162 0.045 0.598
O 2i 0.899 0.929 0.930
O 2i 0.981 0.406 0.591
O 2i 0.106 0.265 0.893
O 2i 0.654 0.088 0.637
O 2i 0.933 0.600 0.901
O 2i 0.482 0.746 0.676
O 2i 0.446 0.579 0.856
O 2i 0.482 0.431 0.637
O 2i 0.220 0.196 0.730
O 2i 0.983 0.740 0.612
O 2i 0.617 0.240 0.836
O 2i 0.050 0.849 0.767
As has 4 O at 1.65–1.71 Å; W has 6 O at 1.69–2.26 Å.

The relaxation of As2W4O17 on the coarser k-mesh, printed by the script:
step   energy/eV  volume/Å³  force/(eV/Å)  pressure/GPa  cycles
   1  -768.89794    616.231        0.6238         1.419       8
   2  -768.90776    603.974        0.6107         1.777      12
   3  -768.95047    603.467        0.2523        -0.274      12
   4  -768.97875    612.647        0.2816        -0.837      11
   5   -769.0133    609.201        0.0924         0.067      14
   6  -769.01095    603.245        0.1857         0.377      11
   7  -769.02329    606.229        0.0554         0.052      13
   8  -769.01559    606.158        0.1526        -0.104      13
   9  -769.02554    606.457        0.0229         0.029      15

VASP's OSZICAR for As2W4O17, on the final 5×3×2 k-mesh:
       N       E                     dE             d eps       ncg     rms          rms(c)
DAV:   1    -0.769257679019E+03   -0.76926E+03   -0.11549E+01 10904   0.192E+01    0.115E+02
DAV:   2    -0.769074279150E+03    0.18340E+00   -0.10540E+00 11768   0.881E+00    0.702E+01
DAV:   3    -0.769449028486E+03   -0.37475E+00   -0.10597E+00 13056   0.670E+00    0.513E+00
DAV:   4    -0.769022991230E+03    0.42604E+00   -0.58297E-01 13512   0.497E+00    0.172E+00
DAV:   5    -0.769032537600E+03   -0.95464E-02   -0.80908E-02 11232   0.102E+00    0.138E+00
DAV:   6    -0.769032183454E+03    0.35415E-03   -0.45713E-03 11664   0.320E-01    0.439E-01
DAV:   7    -0.769032092696E+03    0.90758E-04   -0.11234E-03 11440   0.150E-01    0.153E-01
DAV:   8    -0.769032071681E+03    0.21015E-04   -0.15416E-04 10464   0.757E-02    0.190E-01
DAV:   9    -0.769032064737E+03    0.69444E-05   -0.70458E-05  8744   0.488E-02
   1 F= -.76903206E+03 E0= -.76903206E+03  d E =-.397317E-29

EuAs3W3O17, as DFT relaxed it:
P1; a 5.144, b 5.205, c 12.269, α 96.4, β 97.8, γ 91.3
Eu 0.541 0.133 0.942
As 0.310 0.552 0.605
As 0.090 0.019 0.475
As 0.066 0.640 0.965
W 0.895 0.914 0.730
W 0.395 0.949 0.214
W 0.878 0.452 0.218
O 0.299 0.476 0.911
O 0.827 0.762 0.876
O 0.047 0.556 0.670
O 0.267 0.727 0.492
O 0.824 0.459 0.353
O 0.528 0.003 0.350
O 0.356 0.240 0.555
O 0.217 0.916 0.035
O 0.890 0.450 0.033
O 0.581 0.676 0.683
O 0.166 0.253 0.218
O 0.078 0.762 0.228
O 0.730 0.182 0.785
O 0.219 0.988 0.795
O 0.641 0.157 0.149
O 0.558 0.652 0.172
O 0.908 0.011 0.589
Eu has 7 O at 2.23–2.58 Å; As has 3 or 4 O at 1.65–1.86 Å; W has 6 O at 1.71–2.27 Å.

The relaxation of EuAs3W3O17 on the coarser k-mesh, printed by the script:
step   energy/eV  volume/Å³  force/(eV/Å)  pressure/GPa  cycles
   1  -387.49833    326.526        0.6099         1.525      84
   2  -387.48352    320.037        0.5194         2.008      42
   3  -387.53721    322.947        0.2633         0.354      25
   4   -387.5507    323.009        0.2121        -0.205      28
   5  -387.54799    323.441         0.165        -0.079      26
   6   -387.5586    324.318        0.1513         0.303      20
   7    -387.563    323.564        0.0535         0.158      12
   8  -387.56094    322.494        0.1207         0.093      22
   9    -387.566    323.193        0.0315         0.127      21

VASP's OSZICAR for EuAs3W3O17, on the final 5×5×2 k-mesh:
       N       E                     dE             d eps       ncg     rms          rms(c)
DAV:   1     0.442845783750E+04    0.44285E+04   -0.91084E+04 23684   0.559E+03
DAV:   2     0.908357221121E+03   -0.35201E+04   -0.32067E+04 17624   0.163E+03
DAV:   3    -0.304061190220E+03   -0.12124E+04   -0.11031E+04 18808   0.506E+02
DAV:   4    -0.478149146872E+03   -0.17409E+03   -0.16957E+03 19100   0.202E+02
DAV:   5    -0.488291660775E+03   -0.10143E+02   -0.99658E+01 20952   0.533E+01
DAV:   6    -0.488771313680E+03   -0.47965E+00   -0.47554E+00 22432   0.104E+01    0.923E+01
DAV:   7    -0.394171888530E+03    0.94599E+02   -0.34311E+01 23656   0.328E+01    0.811E+01
DAV:   8    -0.386485925336E+03    0.76860E+01   -0.40561E+01 23512   0.305E+01    0.668E+01
DAV:   9    -0.387246018514E+03   -0.76009E+00   -0.30445E+00 22848   0.119E+01    0.366E+01
DAV:  10    -0.387542953617E+03   -0.29694E+00   -0.15883E+00 21288   0.633E+00    0.229E+01
DAV:  11    -0.387590104757E+03   -0.47151E-01   -0.43702E-01 22488   0.709E+00    0.818E+00
DAV:  12    -0.387617231645E+03   -0.27127E-01   -0.24416E-01 25536   0.346E+00    0.419E+00
DAV:  13    -0.387594529810E+03    0.22702E-01   -0.72117E-02 22728   0.259E+00    0.352E+00
DAV:  14    -0.387570546779E+03    0.23983E-01   -0.29356E-02 23648   0.164E+00    0.401E+00
DAV:  15    -0.387565571317E+03    0.49755E-02   -0.12197E-02 23072   0.132E+00    0.234E+00
DAV:  16    -0.387559058575E+03    0.65127E-02   -0.10909E-02 21584   0.131E+00    0.956E-01
DAV:  17    -0.387567300905E+03   -0.82423E-02   -0.77739E-03 24184   0.929E-01    0.176E+00
DAV:  18    -0.387573641213E+03   -0.63403E-02   -0.50463E-03 22464   0.104E+00    0.204E+00
DAV:  19    -0.387575549595E+03   -0.19084E-02   -0.32617E-03 22808   0.479E-01    0.124E+00
DAV:  20    -0.387576033329E+03   -0.48373E-03   -0.92232E-04 20912   0.325E-01    0.105E+00
DAV:  21    -0.387575997771E+03    0.35558E-04   -0.12775E-03 20384   0.488E-01    0.686E-01
DAV:  22    -0.387576187348E+03   -0.18958E-03   -0.61577E-04 21904   0.197E-01    0.146E-01
DAV:  23    -0.387576273923E+03   -0.86574E-04   -0.11741E-04 20120   0.881E-02    0.114E-01
DAV:  24    -0.387576287922E+03   -0.13999E-04   -0.21497E-05 13576   0.375E-02    0.107E-01
DAV:  25    -0.387576319741E+03   -0.31819E-04   -0.30042E-05 11936   0.677E-02    0.831E-02
DAV:  26    -0.387576335265E+03   -0.15524E-04   -0.53317E-05 15032   0.812E-02    0.621E-02
DAV:  27    -0.387576350166E+03   -0.14901E-04   -0.46445E-05 14776   0.795E-02    0.379E-02
DAV:  28    -0.387576358935E+03   -0.87694E-05   -0.13362E-05 12240   0.279E-02    0.380E-02
DAV:  29    -0.387576358230E+03    0.70522E-06   -0.26008E-06  8848   0.117E-02
   1 F= -.38757636E+03 E0= -.38757636E+03  d E =-.559768E-17  mag=     6.0001

AsO2, as DFT relaxed it:
Pnma; a 8.440, b 5.246, c 7.249, α 90.0, β 90.0, γ 90.0
As 4c 0.767 0.250 0.696
As 4c 0.572 0.250 0.327
O 4c 0.406 0.250 0.444
O 4c 0.750 0.250 0.444
O 8d 0.084 0.996 0.321
As has 3 or 4 O at 1.63–1.83 Å.

The relaxation of AsO2 on the coarser k-mesh, printed by the script:
step   energy/eV  volume/Å³  force/(eV/Å)  pressure/GPa  cycles
   1  -236.99756    337.353        0.1605        -0.891       8
   2  -237.05058    330.641        0.1611         -0.53      10
   3  -237.07931    322.179        0.0963         0.115      11
   4  -237.08038    318.772        0.0937         0.156      11
   5  -237.08613    320.903        0.0138          0.07      10

VASP's OSZICAR for AsO2, on the final 5×3×3 k-mesh:
       N       E                     dE             d eps       ncg     rms          rms(c)
DAV:   1    -0.237078539872E+03   -0.23708E+03   -0.47655E+00  4016   0.161E+01    0.190E+00
DAV:   2    -0.237095582571E+03   -0.17043E-01   -0.47006E-01  3640   0.381E+00    0.102E+00
DAV:   3    -0.237093062302E+03    0.25203E-02   -0.49541E-02  5064   0.129E+00    0.377E-01
DAV:   4    -0.237092667935E+03    0.39437E-03   -0.29350E-03  5008   0.476E-01    0.127E-01
DAV:   5    -0.237092752317E+03   -0.84382E-04   -0.82869E-04  4472   0.164E-01    0.302E-02
DAV:   6    -0.237092767731E+03   -0.15414E-04   -0.54034E-05  3944   0.637E-02    0.114E-02
DAV:   7    -0.237092770901E+03   -0.31692E-05   -0.12308E-05  2432   0.223E-02
   1 F= -.23709277E+03 E0= -.23709277E+03  d E =-.391881E-32

EuAs2O6, as DFT relaxed it:
P63/mcm; a 4.895, b 4.895, c 10.621, α 90.0, β 90.0, γ 120.0
Eu 2a 0.000 0.000 0.250
As 4d 0.667 0.333 0.000
O 12k 0.619 0.619 0.098
Eu has 6 O at 2.47 Å; As has 6 O at 1.85 Å.

The relaxation of EuAs2O6 on the coarser k-mesh, printed by the script:
step   energy/eV  volume/Å³  force/(eV/Å)  pressure/GPa  cycles
   1  -239.66695    221.613        0.0302        -0.227      22
   2  -239.67842    220.366        0.0169        -0.061      20

VASP's OSZICAR for EuAs2O6, on the final 8×8×3 k-mesh:
       N       E                     dE             d eps       ncg     rms          rms(c)
DAV:   1     0.348443265044E+04    0.34844E+04   -0.61333E+04 15364   0.641E+03
DAV:   2     0.857383764864E+03   -0.26270E+04   -0.23417E+04  9120   0.159E+03
DAV:   3    -0.907364383548E+02   -0.94812E+03   -0.82587E+03 11520   0.453E+02
DAV:   4    -0.272626793525E+03   -0.18189E+03   -0.17525E+03 11644   0.208E+02
DAV:   5    -0.285901912997E+03   -0.13275E+02   -0.12963E+02 13600   0.604E+01
DAV:   6    -0.286492786855E+03   -0.59087E+00   -0.58471E+00 14384   0.119E+01    0.577E+01
DAV:   7    -0.242641127179E+03    0.43852E+02   -0.13707E+01 15208   0.312E+01    0.382E+01
DAV:   8    -0.239133096855E+03    0.35080E+01   -0.20348E+01 16296   0.294E+01    0.341E+01
DAV:   9    -0.239405055256E+03   -0.27196E+00   -0.18195E+00 13520   0.539E+00    0.291E+01
DAV:  10    -0.239599374910E+03   -0.19432E+00   -0.45606E-01 16424   0.434E+00    0.175E+01
DAV:  11    -0.239667853083E+03   -0.68478E-01   -0.11856E-01 15798   0.252E+00    0.133E+01
DAV:  12    -0.239717507717E+03   -0.49655E-01   -0.87717E-02 16104   0.245E+00    0.899E+00
DAV:  13    -0.239696886623E+03    0.20621E-01   -0.89246E-02 13648   0.219E+00    0.218E+00
DAV:  14    -0.239698851725E+03   -0.19651E-02   -0.24122E-02 16968   0.758E-01    0.565E-01
DAV:  15    -0.239698186733E+03    0.66499E-03   -0.61229E-03 15712   0.414E-01    0.218E-01
DAV:  16    -0.239698507408E+03   -0.32068E-03   -0.26012E-03 16504   0.264E-01    0.208E-01
DAV:  17    -0.239698590017E+03   -0.82610E-04   -0.87310E-04 15544   0.210E-01    0.170E-01
DAV:  18    -0.239698686992E+03   -0.96974E-04   -0.37238E-04 15624   0.110E-01    0.997E-02
DAV:  19    -0.239698747131E+03   -0.60139E-04   -0.15007E-04 15760   0.754E-02    0.509E-02
DAV:  20    -0.239698746742E+03    0.38902E-06   -0.36814E-05 11656   0.322E-02
   1 F= -.23969875E+03 E0= -.23968454E+03  d E =-.284086E-01  mag=    13.8253

EuO2, as DFT relaxed it:
C2/m; a 6.500, b 3.971, c 6.373, α 90.0, β 98.3, γ 90.0
Eu 4i 0.797 0.000 0.770
O 4i 0.848 0.000 0.140
O 4i 0.577 0.000 0.425
Eu has 8 O at 2.29–2.57 Å; O–O contacts of 1.47 Å.

The relaxation of EuO2 on the coarser k-mesh, printed by the script:
step   energy/eV  volume/Å³  force/(eV/Å)  pressure/GPa  cycles
   1  -117.44749     82.093        0.1522        -1.314      26
   2  -117.45302     81.312        0.0187         0.149      19
   3  -117.45314     81.384        0.0026        -0.019      17

VASP's OSZICAR for EuO2, on the final 7×7×4 k-mesh:
       N       E                     dE             d eps       ncg     rms          rms(c)
DAV:   1     0.830453095049E+03    0.83045E+03   -0.28481E+04 12522   0.210E+03
DAV:   2     0.915167829645E+02   -0.73894E+03   -0.62445E+03 12760   0.620E+02
DAV:   3    -0.112492940689E+03   -0.20401E+03   -0.18381E+03 15258   0.281E+02
DAV:   4    -0.133224078340E+03   -0.20731E+02   -0.20080E+02 18008   0.103E+02
DAV:   5    -0.133957522789E+03   -0.73344E+00   -0.71732E+00 19912   0.233E+01
DAV:   6    -0.134031906355E+03   -0.74384E-01   -0.74093E-01 21988   0.456E+00    0.595E+01
DAV:   7    -0.115368728107E+03    0.18663E+02   -0.24426E+01 16166   0.507E+01    0.494E+01
DAV:   8    -0.117124782239E+03   -0.17561E+01   -0.52804E+00 19910   0.182E+01    0.598E+01
DAV:   9    -0.117028510602E+03    0.96272E-01   -0.61679E-01 18856   0.552E+00    0.706E+01
DAV:  10    -0.117476208589E+03   -0.44770E+00   -0.20284E+00 20180   0.158E+01    0.390E+01
DAV:  11    -0.117444047746E+03    0.32161E-01   -0.55888E-01 18112   0.112E+01    0.288E+01
DAV:  12    -0.117468815457E+03   -0.24768E-01   -0.22629E-01 18884   0.466E+00    0.786E+00
DAV:  13    -0.117463083346E+03    0.57321E-02   -0.74623E-02 21692   0.346E+00    0.552E+00
DAV:  14    -0.117453889254E+03    0.91941E-02   -0.29890E-02 22870   0.190E+00    0.360E+00
DAV:  15    -0.117450667099E+03    0.32222E-02   -0.89903E-03 22514   0.120E+00    0.117E+00
DAV:  16    -0.117452297219E+03   -0.16301E-02   -0.10976E-02 20098   0.120E+00    0.140E+00
DAV:  17    -0.117453488287E+03   -0.11911E-02   -0.48174E-03 22254   0.610E-01    0.148E+00
DAV:  18    -0.117453525564E+03   -0.37277E-04   -0.14796E-03 21374   0.512E-01    0.108E+00
DAV:  19    -0.117452777985E+03    0.74758E-03   -0.11791E-03 19648   0.657E-01    0.795E-01
DAV:  20    -0.117453109600E+03   -0.33162E-03   -0.14765E-03 21496   0.561E-01    0.287E-01
DAV:  21    -0.117453245462E+03   -0.13586E-03   -0.49871E-04 20720   0.287E-01    0.375E-01
DAV:  22    -0.117453244764E+03    0.69836E-06   -0.12477E-04 22278   0.150E-01    0.102E-01
DAV:  23    -0.117453247976E+03   -0.32126E-05   -0.41719E-05 22784   0.587E-02    0.472E-02
DAV:  24    -0.117453251258E+03   -0.32821E-05   -0.17277E-05 18348   0.573E-02    0.570E-02
DAV:  25    -0.117453250149E+03    0.11096E-05   -0.32415E-06  9684   0.298E-02
   1 F= -.11745325E+03 E0= -.11745325E+03  d E =-.303792E-13  mag=    12.0000

O, as DFT relaxed it:
C2/m; a 5.628, b 3.272, c 4.215, α 90.0, β 121.6, γ 90.0
O 4i 0.521 0.500 0.156
O–O contacts of 1.21 Å.

The relaxation of O on the coarser k-mesh, printed by the script:
step  energy/eV  volume/Å³  force/(eV/Å)  pressure/GPa  cycles
   1    -11.602     37.096        1.6861          -3.3      19
   2   -11.6032     36.359        1.6812        -3.323      12
   3   -11.6108     32.084        1.4125         -2.62      13
   4  -11.61164     31.813        1.3278         3.004      12
   5  -11.62405     36.474        0.3525        -0.935      14
   6  -11.62739     34.811        0.1658        -0.515      12
   7  -11.62689     31.366        0.0635          0.44      13
   8  -11.63092     33.064        0.2554        -0.515      13
   9  -11.63252     32.194          0.31        -0.506      11
  10  -11.63317      32.34        0.2846         0.635      12
  11  -11.63546     32.888        0.1296        -0.302      12
  12  -11.63578     32.996        0.1049        -0.259      11
  13  -11.63597     33.188        0.0408        -0.013      12
  14  -11.63599     33.132        0.0681        -0.212      12
  15  -11.63602     33.067        0.0033        -0.077      12

VASP's OSZICAR for O, on the final 13×12×9 k-mesh:
       N       E                     dE             d eps       ncg     rms          rms(c)
DAV:   1     0.924235187546E+02    0.92424E+02   -0.59968E+03 53452   0.733E+02
DAV:   2    -0.907791549631E+01   -0.10150E+03   -0.86574E+02 66642   0.289E+02
DAV:   3    -0.157691580353E+02   -0.66912E+01   -0.65895E+01 77135   0.691E+01
DAV:   4    -0.158821616989E+02   -0.11300E+00   -0.11291E+00 70098   0.115E+01
DAV:   5    -0.158847937027E+02   -0.26320E-02   -0.26316E-02 74327   0.192E+00
DAV:   6    -0.158848735420E+02   -0.79839E-04   -0.79832E-04 71868   0.349E-01    0.607E+00
DAV:   7    -0.115517171239E+02    0.43332E+01   -0.76151E-01 62070   0.124E+01    0.411E+00
DAV:   8    -0.116418191329E+02   -0.90102E-01   -0.29687E-01 72993   0.553E+00    0.193E+00
DAV:   9    -0.116138669820E+02    0.27952E-01   -0.87754E-02 82262   0.281E+00    0.983E-01
DAV:  10    -0.116348087841E+02   -0.20942E-01   -0.29323E-02 63256   0.196E+00    0.320E-01
DAV:  11    -0.116356508221E+02   -0.84204E-03   -0.21245E-03 70067   0.524E-01    0.127E-01
DAV:  12    -0.116357506184E+02   -0.99796E-04   -0.32597E-04 62289   0.226E-01    0.687E-02
DAV:  13    -0.116358714025E+02   -0.12078E-03   -0.10593E-04 60684   0.107E-01    0.123E-02
DAV:  14    -0.116358758479E+02   -0.44454E-05   -0.63748E-06 76452   0.201E-02    0.783E-03
DAV:  15    -0.116358775286E+02   -0.16807E-05   -0.58867E-06 61994   0.245E-02    0.395E-03
DAV:  16    -0.116358774535E+02    0.75158E-07   -0.82432E-07 63200   0.829E-03
   1 F= -.11635877E+02 E0= -.11635877E+02  d E =-.857000E-19  mag=     2.0000

The lowest states of the two searches for EuAs3W3O17, in the potential:
group  atoms  Å³/atom  meV/atom
P1        24    13.61       0.0
P1        48    13.64       0.2
P1        24    13.61       0.6
P1        24    13.63       2.3
P1        24    13.63       2.5
P1        48    13.59       3.8
P1        48    13.85      12.6
P1        48    13.81      13.6
P1        48    13.83      13.7
P1        48    13.94      16.3
P1        48    13.94      17.7
P1        48    14.09      17.8

The lowest of them:
P1; a 5.165, b 5.229, c 12.290, α 96.5, β 97.5, γ 92.1
Eu 0.537 0.143 0.945
As 0.308 0.557 0.607
As 0.090 0.018 0.479
As 0.063 0.640 0.963
W 0.895 0.913 0.731
W 0.401 0.941 0.212
W 0.888 0.446 0.216
O 0.290 0.471 0.910
O 0.827 0.761 0.878
O 0.044 0.559 0.670
O 0.271 0.736 0.498
O 0.831 0.455 0.350
O 0.527 0.010 0.347
O 0.348 0.249 0.554
O 0.224 0.910 0.034
O 0.888 0.451 0.033
O 0.579 0.672 0.685
O 0.165 0.250 0.214
O 0.082 0.762 0.226
O 0.729 0.175 0.787
O 0.216 0.987 0.796
O 0.636 0.163 0.145
O 0.566 0.655 0.173
O 0.908 0.009 0.591
Eu has 7 O at 2.22–2.66 Å; As has 3 or 4 O at 1.64–1.84 Å; W has 6 O at 1.70–2.26 Å.

The lowest states of the two searches for EuAs3W3O16, in the potential:
group  atoms  Å³/atom  meV/atom
P1        23    14.58       0.0
P1        23    14.67       2.9
P1        23    14.87       2.9
P1        23    14.46       2.9
P1        23    14.68       3.9
P1        23    14.71       4.8
P1        46    14.78       5.7
P1        46    14.57       6.0
P1        23    14.82       6.0
P1        23    14.78       6.1
P1        23    14.61       6.3
P1        46    14.69       6.6

The lowest of them:
P1; a 5.453, b 5.536, c 11.402, α 97.8, β 100.1, γ 91.2
Eu 0.432 0.868 0.763
As 0.141 0.824 0.206
As 0.641 0.555 0.249
As 0.252 0.205 0.041
W 0.891 0.476 0.827
W 0.521 0.493 0.513
W 0.008 0.004 0.506
O 0.169 0.532 0.772
O 0.750 0.725 0.898
O 0.709 0.196 0.792
O 0.300 0.984 0.939
O 0.474 0.821 0.223
O 0.524 0.358 0.108
O 0.112 0.116 0.150
O 0.818 0.259 0.490
O 0.099 0.950 0.349
O 0.082 0.027 0.665
O 0.339 0.239 0.530
O 0.062 0.413 0.986
O 0.448 0.442 0.340
O 0.780 0.755 0.477
O 0.310 0.732 0.535
O 0.689 0.573 0.673
Eu has 7 O at 2.26–2.57 Å; As has 3 or 4 O at 1.63–1.82 Å; W has 5 or 6 O at 1.76–2.27 Å, not counting any longer bonds.

The lowest states of the two searches for EuAsO4, in the potential:
group    atoms  Å³/atom  meV/atom
I41/a       12    11.99       0.0
I41/a       12    11.99       0.0
I41/amd     12    13.53      11.2
I41/amd     12    13.53      11.2
Cmce        24    13.47      26.2
Cmce        24    13.47      26.2
P21/c       24    12.61      31.1
P21/c       24    12.61      31.1
Pbcn        24    12.50      34.1
Pbcn        24    12.50      34.1
P4/nbm      12    11.94      43.7
P4/nbm      12    11.94      43.7

The lowest of them:
I41/a (origin choice 1); a 5.040, b 5.040, c 11.335, α 90.0, β 90.0, γ 90.0
Eu 4b 0.500 0.000 0.250
As 4a 0.000 0.000 0.000
O 16f 0.752 0.141 0.079
Eu has 8 O at 2.38–2.43 Å; As has 4 O at 1.69 Å.

The lowest states of the two searches for As2O5, in the potential:
group    atoms  Å³/atom  meV/atom
P212121     28    11.91       0.0
P212121     28    11.91       0.0
P43212      28    11.97       0.3
P43212      28    11.96       0.3
C2/c        14    11.16      29.7
C2/c        14    11.16      29.7
P-1         14    10.66      31.3
P-1         14    11.77      35.3
P1          28    11.87      46.9
P1          28    11.87      46.9
Cm          14    11.88      47.8
P-1         28    11.07      50.6

The lowest of them:
P212121; a 4.612, b 8.362, c 8.645, α 90.0, β 90.0, γ 90.0
As 4a 0.879 0.653 0.598
As 4a 0.888 0.032 0.216
O 4a 0.048 0.504 0.474
O 4a 0.215 0.723 0.252
O 4a 0.910 0.318 0.964
O 4a 0.148 0.613 0.750
O 4a 0.684 0.478 0.673
As has 4 or 6 O at 1.66–1.84 Å.

The lowest states of the two searches for Eu2As2WO11, in the potential:
group  atoms  Å³/atom  meV/atom
P1        16    14.00       0.0
P1        16    13.24       5.3
P1        16    13.24       5.3
P1        16    13.39      21.6
P1        32    13.68      22.8
P1        32    12.88      23.5
P1        16    13.77      23.6
P1        16    13.77      23.6
P1        32    13.53      23.9
P1        16    13.65      24.5
P1        16    14.19      25.3
P1        16    13.03      25.5

The lowest of them:
P1; a 5.383, b 5.529, c 8.105, α 79.5, β 77.5, γ 73.6
Eu 0.707 0.737 0.857
Eu 0.742 0.167 0.229
As 0.131 0.604 0.195
As 0.090 0.196 0.768
W 0.332 0.690 0.531
O 0.066 0.792 0.353
O 0.385 0.091 0.821
O 0.857 0.283 0.937
O 0.077 0.318 0.257
O 0.490 0.926 0.420
O 0.454 0.610 0.724
O 0.039 0.491 0.651
O 0.512 0.423 0.430
O 0.013 0.981 0.674
O 0.914 0.790 0.072
O 0.446 0.566 0.100
Eu has 7 O at 2.23–2.53 Å; As has 4 O at 1.65–1.71 Å; W has 6 O at 1.75–2.27 Å.

The lowest of them:
Cc; a 21.281, b 7.237, c 7.527, α 90.0, β 90.1, γ 90.0
Eu 4a 0.013 0.748 0.986
As 4a 0.001 0.751 0.490
W 4a 0.362 0.999 0.957
W 4a 0.181 0.011 0.511
W 4a 0.361 0.493 0.013
W 4a 0.180 0.500 0.452
O 4a 0.192 0.459 0.222
O 4a 0.459 0.048 0.493
O 4a 0.282 0.448 0.978
O 4a 0.033 0.752 0.289
O 4a 0.355 0.249 0.532
O 4a 0.369 0.049 0.228
O 4a 0.101 0.447 0.477
O 4a 0.176 0.754 0.441
O 4a 0.459 0.454 0.494
O 4a 0.282 0.049 0.972
O 4a 0.037 0.749 0.685
O 4a 0.395 0.250 0.945
O 4a 0.368 0.451 0.244
O 4a 0.101 0.057 0.499
O 4a 0.209 0.747 0.020
O 4a 0.192 0.958 0.739
Eu has 7 O at 2.32–2.53 Å; As has 4 O at 1.66–1.73 Å; W has 6 O at 1.74–2.21 Å.

The lowest states of the two searches for As2W4O17, in the potential:
group  atoms  Å³/atom  meV/atom
P-1       46    13.40       0.0
P-1       46    13.34       1.4
P1        23    13.52      20.5
P1        23    13.54      21.4
P1        46    13.63      23.8
P1        46    13.37      25.9
P1        46    13.94      28.0
P1        46    14.71      39.4
C2        23    14.87      40.4
P1        23    14.01      41.8
P1        46    13.52      45.0
P1        23    14.12      47.9

The lowest of them:
P-1; a 5.240, b 7.912, c 15.454, α 77.2, β 89.5, γ 80.5
As 2i 0.170 0.835 0.666
As 2i 0.330 0.171 0.836
W 2i 0.358 0.220 0.610
W 2i 0.755 0.444 0.869
W 2i 0.145 0.786 0.898
W 2i 0.743 0.559 0.628
O 2i 0.624 0.698 0.509
O 2i 0.711 0.330 0.994
O 2i 0.844 0.492 0.749
O 2i 0.389 0.948 0.873
O 2i 0.156 0.042 0.603
O 2i 0.898 0.924 0.928
O 2i 0.980 0.408 0.593
O 2i 0.099 0.262 0.893
O 2i 0.647 0.089 0.637
O 2i 0.942 0.596 0.899
O 2i 0.480 0.745 0.673
O 2i 0.455 0.582 0.858
O 2i 0.483 0.433 0.632
O 2i 0.225 0.204 0.731
O 2i 0.979 0.740 0.614
O 2i 0.610 0.242 0.840
O 2i 0.061 0.844 0.768
As has 4 O at 1.65–1.71 Å; W has 6 O at 1.68–2.28 Å.

The lowest states of the two searches for As4WO13, in the potential:
group  atoms  Å³/atom  meV/atom
P1        36    13.35       0.0
P1        36    13.82       0.8
P1        36    11.88       2.2
P1        36    13.13       2.2
P1        18    12.65       3.2
P1        36    13.41       3.6
P1        36    11.80       7.9
P1        18    12.15      11.8
P1        18    12.34      14.4
P1        18    13.09      16.9
P1        18    12.56      22.2
P1        18    12.46      22.5

The lowest of them:
P1; a 5.159, b 7.165, c 13.640, α 84.8, β 87.6, γ 73.2
As 0.971 0.664 0.700
As 0.136 0.238 0.781
As 0.589 0.375 0.674
As 0.450 0.682 0.823
As 0.332 0.666 0.225
As 0.713 0.335 0.284
As 0.259 0.298 0.163
As 0.784 0.718 0.342
W 0.857 0.041 0.504
W 0.384 0.962 0.005
O 0.546 0.442 0.807
O 0.773 0.545 0.638
O 0.154 0.797 0.768
O 0.422 0.185 0.713
O 0.893 0.184 0.723
O 0.683 0.791 0.778
O 0.275 0.545 0.635
O 0.039 0.473 0.808
O 0.179 0.053 0.494
O 0.882 0.872 0.616
O 0.201 0.092 0.886
O 0.657 0.267 0.560
O 0.407 0.720 0.943
O 0.851 0.473 0.366
O 0.188 0.542 0.137
O 0.462 0.817 0.302
O 0.050 0.212 0.241
O 0.581 0.193 0.198
O 0.319 0.848 0.121
O 0.367 0.466 0.316
O 0.994 0.796 0.259
O 0.714 0.954 0.999
O 0.671 0.536 0.190
O 0.727 0.149 0.377
O 0.228 0.219 0.052
O 0.820 0.798 0.450
As has 4 or 6 O at 1.65–1.91 Å; W has 5 O at 1.69–2.02 Å, not counting any longer bonds.
